# Thermal expansion and heat capacity: Hg2Ge3Ru3Pb4F44, polymorph S105

The nominal charges in Hg2Ge3Ru3Pb4F44 are Hg +2, Ge +4, Ru +4, Pb +4 and F -1.

Thermal expansion and heat capacity of polymorph S105, from harmonic phonons in the learned potential
| At 300 K | Value | Error bar | The bar covers |
| --- | --- | --- | --- |
| Volume expansion, first order (10⁻⁶/K) | 58.2 | ±9.6 | supercell, mesh and strain |
| Grüneisen parameter, αBV/Cv | 0.55 | ±0.09 | supercell, mesh and strain |
| Cp (J/(K mol of atoms)) | 20.66 | ±0.17 | supercell, mesh and strain; the expansion's bar |
| Vibrational entropy (J/(K mol of atoms)) | 27.23 | ±0.01 | supercell, mesh and strain |
| Static bulk modulus (GPa) | 21.7 | ±0.3 | supercell, mesh and strain |
| Cp (J/(g K)) | 0.447 | ±0.004 | supercell, mesh and strain; the expansion's bar |
| Debye temperature of the hot limit, from the mean square frequency (K) | 668 | not calculated | nothing |

Linear expansion of S105 at 300 K, to first order (10⁻⁶/K)
| Run | Along a | Along b | Along c | Least principal value | Middle | Greatest |
| --- | --- | --- | --- | --- | --- | --- |
| Main | −0.4 | 22.9 | 36.8 | −1.0 | 21.2 | 37.9 |
| Repeated with other settings | −42.4 | 76.2 | 31.1 | −42.5 | 31.2 | 79.0 |

Against temperature
| T (K) | Volume expansion, first order (10⁻⁶/K) | Volume expansion, quasi-harmonic over volume (10⁻⁶/K) | Cp, first order (J/(g K)) | Bulk modulus, quasi-harmonic over volume (GPa) |
| --- | --- | --- | --- | --- |
| 100 | 39.1 | none | 0.240 | none |
| 200 | 52.9 | none | 0.377 | none |
| 300 | 58.2 | none | 0.447 | none |
| 400 | 60.6 | none | 0.485 | none |
| 600 | 62.7 | none | 0.521 | none |

Sources of the error bar on the first-order volume expansion of S105, added in quadrature
| Source | Arithmetic | Change (10⁻⁶/K) |
| --- | --- | --- |
| supercell, mesh and strain | 67.72 − 58.16 | 9.56 |

Limits and warnings
No bar covers anharmonicity beyond the quasi-harmonic level or the functional's error.
The two runs' linear values differ by over half of their range, so the anisotropy isn't resolved.
For S105 the route over volume gave too little to compare with, so the expansion's bar lacks the two theories' difference, which may be its largest part.
The potential has no spins, so magnetic order, its heat capacity and its coupling to the lattice are left out.
In S105 51% of the rms force at 600 K isn't harmonic, so its values at that temperature and above are rough.
For Hg in S105 44% of the rms force isn't harmonic at 300 K, so that element's motion is rough from there.
No separate long-range electric term is added to the phonons, so the splitting of longitudinal from transverse optical modes is missing at Γ and rough near it.
Values above room temperature assume that the phase survives.

Wall time and hardware
The relaxation and the phonons at rest, under strain and at each volume, with their tests, in the learned potential, for S105 (56 atoms in the cell): 341 s on one H100 and 20 CPU cores, both shared with up to five other calculations.




Further known sources of error: the size of the finite steps or strains.